# A swap for S38: Be2VBr8

Its self-consistent runs, the preliminary ones and those for corrections included. Energies and band edges depend on the cutoff and k-points, and different programs and functionals share no zero. A gap that is reported also takes in k-points off these meshes
| Program | Functional | Cutoff (eV) | Cell | Å³/atom | k-points | Energy (eV) | Band edges on its mesh (eV) | Pressure (GPa) | Largest force (eV/Å) |
| --- | --- | --- | --- | --- | --- | --- | --- | --- | --- |
| Our DFT code | r2scan+rvv10 (spin) | 500 | Be4V2Br16 | 30.113 | 8 | −50891.60682 | 1.6524 2.4276 | −0.109 | 0.1817 |
| Our DFT code | r2scan+rvv10 (spin) | 500 | Be4V2Br16 | 29.974 | 12 | −50891.66032 | 1.6904 2.5193 | 0.001 | 0.0009 |
| Our DFT code | r2scan+rvv10 (spin) | 500 | Be4V2Br16 | 29.974 | 34 | −50891.66032 | 1.6931 2.5160 | 0.001 | 0.0010 |
| Our DFT code | r2scan+rvv10 (spin) | 500 | Be4V2Br16 | 29.974 | 22 | −50891.66030 | 1.6909 2.5180 | 0.001 | 0.0009 |
| Our DFT code | r2scan+rvv10 (spin) | 500 | V6Be12Br48 | 29.974 | 4 | −152673.89410 |  | 0.063 | 0.0205 |
| Our DFT code | r2scan+rvv10 (spin) | 500 | V6Be12Br48 | 29.974 | 4 | −152673.86320 |  | 0.074 | 0.2033 |
| Our DFT code | r2scan+rvv10 (spin) | 500 | Be4V2Br16 | 29.974 | 24 | −50891.66030 | 1.6921 2.5160 | 0.001 | 0.0010 |
| Our DFT code | r2scan+rvv10 (spin) | 500 | Be4V2Br16 | 29.974 | 22 | −50891.66030 | 1.6909 2.5181 |  |  |
| Our DFT code | r2scan+rvv10 (spin) | 500 | Be4V2Br16 | 29.974 | 8 | −50891.66027 | 1.6898 2.5194 | 0.001 | 0.0009 |
| Our DFT code | r2scan+rvv10 (spin) | 500 | V6Be12Br48 | 29.974 | 13 | −152673.89603 |  | 0.063 | 0.1433 |
| Our DFT code | r2scan+rvv10 (spin) | 500 | Be12V6Br48 | 29.974 | 4 | −152675.00985 | 1.7026 2.4950 |  | 0.1575 |
| Our DFT code | r2scan+rvv10 (spin) | 500 | Be12V6Br48 | 29.974 | 4 | −152675.02716 | 1.7039 2.5035 | −0.014 | 0.0111 |
| Our DFT code | r2scan+rvv10 (spin) | 500 | Be12V6Br48 | 29.974 | 13 | −152674.98813 | 1.6848 2.5232 | −0.007 | 0.1788 |
